# A search for the easiest sulfiding for S1: Ta4Se3O19

Its self-consistent runs, the preliminary ones and those for corrections included. Energies and band edges depend on the cutoff and k-points, and different programs and functionals share no zero
| Program | Functional | Cutoff (eV) | Cell | Å³/atom | k-points | Energy (eV) | Pressure (GPa) | Largest force (eV/Å) |
| --- | --- | --- | --- | --- | --- | --- | --- | --- |
| VASP | r2scan+rvv10 (spin) | 500 | O8 | 12.975 | 12 | −45.84282 |  | 0.6843 |
| VASP | r2scan+rvv10 (spin) | 600 | O8 | 16.454 | 12 | −46.56325 | 0.070 | 0.0352 |
| VASP | r2scan+rvv10 (spin) | 600 | O8 | 16.393 | 9 | −46.56359 | 0.007 | 0.0042 |
| VASP | r2scan+rvv10 | 500 | O8 | 16.393 | 9 | −40.87265 |  | 0.2181 |
| VASP | r2scan+rvv10 (spin) | 500 | O8 | 16.393 | 9 | −46.54343 |  | 0.1065 |
| VASP | r2scan+rvv10 (spin) | 500 | O8 | 16.393 | 9 | −46.54144 |  | 0.0978 |
| VASP | r2scan+rvv10 (spin) | 500 | O16 | 16.393 | 9 | −93.06972 |  | 0.0945 |
| VASP | r2scan+rvv10 (spin) | 500 | O16 | 16.393 | 10 | −93.08538 |  | 0.0902 |
| VASP | r2scan+rvv10 (spin) | 600 | O8 | 16.393 | 26 | −46.56325 | −0.108 | 0.0045 |
| VASP | r2scan+rvv10 (spin) | 500 | O8 | 12.975 | 24 | −45.84319 |  | 0.6848 |
| VASP | r2scan+rvv10 (spin) | 500 | O8 | 12.975 | 24 | −46.15198 |  | 0.6853 |
| VASP | r2scan+rvv10 (spin) | 500 | O16 | 12.975 | 22 | −92.15458 |  | 0.7489 |
| VASP | r2scan+rvv10 (spin) | 500 | Ta4O10 | 11.979 | 13 | −304.36861 |  | 0.1616 |
| VASP | r2scan+rvv10 | 600 | Ta4O10 | 11.812 | 12 | −304.39699 | 0.010 | 0.0257 |
| VASP | r2scan+rvv10 | 600 | Ta4O10 | 11.812 | 37 | −304.39515 | 0.002 | 0.0280 |
| VASP | r2scan+rvv10 (spin) | 500 | Ta8Se8O36 | 14.596 | 5 | −834.00848 |  | 0.1244 |
| VASP | r2scan+rvv10 | 600 | Ta8Se8O36 | 14.238 | 4 | −834.15866 | 0.045 | 0.0191 |
| VASP | r2scan+rvv10 | 600 | Ta8Se8O36 | 14.238 | 14 | −834.16024 | 0.007 | 0.0189 |
| VASP | r2scan+rvv10 | 600 | S1H2 | 650.000 | 1 | −14.82476 | −0.001 | 0.0001 |
| VASP | r2scan+rvv10 | 600 | S1H2 | 650.000 | 1 | −14.82476 | −0.001 | 0.0002 |
| VASP | r2scan+rvv10 | 600 | O1H2 | 650.000 | 1 | −15.06425 | −0.002 | 0.0013 |
| VASP | r2scan+rvv10 | 600 | O1H2 | 650.000 | 1 | −15.06426 | −0.002 | 0.0012 |
| VASP | r2scan+rvv10 (spin) | 500 | Ta8S8O45 | 13.725 | 3 | −856.09162 |  | 0.2913 |
| VASP | r2scan+rvv10 (spin) | 600 | Ta8S8O45 | 13.254 | 4 | −856.57397 | 0.011 | 0.0126 |
| VASP | r2scan+rvv10 | 500 | Ta8S8O45 | 13.254 | 4 | −854.18655 |  | 0.2112 |
| VASP | r2scan+rvv10 (spin) | 500 | Ta8S8O45 | 13.254 | 4 | −856.38395 |  | 0.0326 |
| VASP | r2scan+rvv10 (spin) | 500 | Ta8S8O45 | 13.254 | 4 | −856.38277 |  | 0.0337 |
| VASP | r2scan+rvv10 (spin) | 500 | Ta8S8O45 | 13.254 | 4 | −856.38388 |  | 0.0336 |
| VASP | r2scan+rvv10 (spin) | 500 | Ta8S8O45 | 13.254 | 4 | −856.38391 |  | 0.0340 |
| VASP | r2scan+rvv10 (spin) | 500 | Ta8S8O45 | 13.254 | 4 | −856.38389 |  | 0.0339 |
| VASP | r2scan+rvv10 (spin) | 600 | Ta8S8O45 | 13.254 | 14 | −856.57468 | −0.059 | 0.0160 |
| VASP | r2scan+rvv10 (spin) | 500 | Ta8S12O56 | 14.155 | 4 | −968.17010 |  | 0.2238 |
| VASP | r2scan+rvv10 | 600 | Ta8S12O56 | 12.948 | 3 | −969.48523 | 0.035 | 0.0416 |
| VASP | r2scan+rvv10 | 600 | Ta8S12O56 | 12.948 | 10 | −969.48750 | 0.002 | 0.0401 |
